# Searches of neighbouring compositions: Cs16ScGaFeCoH28

DFT here is VASP in r²SCAN+rVV10. “The potential” is a learned interatomic potential.

Cs6ScGaFeCoH18, as DFT relaxed it:
Pm; a 7.805, b 6.329, c 10.085, α 90.0, β 106.0, γ 90.0
Cs 1a 0.254 0.000 0.502
Cs 1b 0.757 0.500 0.022
Cs 1b 0.849 0.500 0.455
Cs 1a 0.357 0.000 0.969
Cs 1a 0.814 0.000 0.733
Cs 1b 0.310 0.500 0.231
Sc 1b 0.351 0.500 0.712
Ga 1a 0.839 0.000 0.220
Fe 1b 0.105 0.500 0.835
Co 1a 0.612 0.000 0.333
H 2c 0.139 0.681 0.728
H 2c 0.623 0.815 0.235
H 1b 0.259 0.500 0.513
H 1b 0.320 0.500 0.913
H 1a 0.810 0.000 0.419
H 1a 0.772 0.000 0.051
H 1a 0.412 0.000 0.267
H 2c 0.503 0.256 0.763
H 2c 0.977 0.797 0.254
H 2c 0.070 0.661 0.941
H 1b 0.897 0.500 0.768
H 2c 0.580 0.834 0.433
Cs has 12 H at 2.92–3.35 Å; Sc has 6 H at 1.93–2.12 Å; Ga has 3 H at 1.64–1.65 Å; Fe has 6 H at 1.56–1.64 Å; Co has 6 H at 1.52–1.55 Å.

The relaxation of Cs6ScGaFeCoH18 on the coarser k-mesh, printed by the script:
step   energy/eV  volume/Å³  force/(eV/Å)  pressure/GPa  cycles
   1  -281.02112     477.38        0.2181        -0.169      27
   2  -281.00867    467.893        0.2308         0.174      14
   3  -281.04293     478.26        0.1037        -0.112      12
   4  -281.04392    477.899        0.0441        -0.058      11
   5  -281.04375    478.954        0.0063        -0.155      12

VASP's OSZICAR for Cs6ScGaFeCoH18, on the final 4×3×3 k-mesh:
       N       E                     dE             d eps       ncg     rms          rms(c)
DAV:   1     0.148131217441E+04    0.14813E+04   -0.60608E+04  9900   0.154E+03
DAV:   2    -0.764982384264E+02   -0.15578E+04   -0.14721E+04 11550   0.643E+02
DAV:   3    -0.314385982656E+03   -0.23789E+03   -0.23495E+03 12450   0.240E+02
DAV:   4    -0.330091900403E+03   -0.15706E+02   -0.15632E+02 11190   0.612E+01
DAV:   5    -0.331109048506E+03   -0.10171E+01   -0.10157E+01 11685   0.189E+01
DAV:   6    -0.331195333872E+03   -0.86285E-01   -0.86221E-01  9540   0.391E+00    0.517E+01
DAV:   7    -0.288875528457E+03    0.42320E+02   -0.14560E+02 10230   0.189E+02    0.371E+01
DAV:   8    -0.284287410499E+03    0.45881E+01   -0.20815E+01 11190   0.122E+02    0.249E+01
DAV:   9    -0.282050950972E+03    0.22365E+01   -0.12930E+01 11790   0.591E+01    0.140E+01
DAV:  10    -0.280958732545E+03    0.10922E+01   -0.52715E+00 10920   0.296E+01    0.712E+00
DAV:  11    -0.281040958100E+03   -0.82226E-01   -0.10330E+00 11940   0.102E+01    0.473E+00
DAV:  12    -0.281030880597E+03    0.10078E-01   -0.52620E-01 11550   0.103E+01    0.246E+00
DAV:  13    -0.281048289809E+03   -0.17409E-01   -0.11115E-01 10785   0.345E+00    0.213E+00
DAV:  14    -0.281061387600E+03   -0.13098E-01   -0.45654E-02 11505   0.272E+00    0.116E+00
DAV:  15    -0.281058813867E+03    0.25737E-02   -0.16581E-02 10860   0.147E+00    0.918E-01
DAV:  16    -0.281059051056E+03   -0.23719E-03   -0.44011E-03 12315   0.505E-01    0.877E-01
DAV:  17    -0.281059581434E+03   -0.53038E-03   -0.92351E-04 10035   0.236E-01    0.114E+00
DAV:  18    -0.281059029220E+03    0.55221E-03   -0.14963E-03 12090   0.514E-01    0.373E-01
DAV:  19    -0.281059162914E+03   -0.13369E-03   -0.34942E-04 11385   0.169E-01    0.641E-02
DAV:  20    -0.281059142649E+03    0.20265E-04   -0.76865E-05 10650   0.578E-02    0.388E-02
DAV:  21    -0.281059113409E+03    0.29240E-04   -0.18712E-05  7965   0.460E-02    0.563E-02
DAV:  22    -0.281059149707E+03   -0.36298E-04   -0.13778E-05  8175   0.420E-02    0.318E-02
DAV:  23    -0.281059129346E+03    0.20361E-04   -0.38788E-06  6360   0.258E-02    0.245E-02
DAV:  24    -0.281059137271E+03   -0.79248E-05   -0.21540E-06  6765   0.203E-02
   1 F= -.28105914E+03 E0= -.28105914E+03  d E =-.132084E-45  mag=     1.0000

Cs4ScGaFeCoH16, as DFT relaxed it:
P1; a 7.083, b 7.976, c 13.244, α 106.1, β 91.8, γ 101.5
Cs 0.051 0.214 0.606
Cs 0.677 0.525 0.656
Cs 0.812 0.984 0.867
Cs 0.434 0.282 0.901
Cs 0.595 0.763 0.109
Cs 0.217 0.050 0.158
Cs 0.291 0.466 0.395
Cs 0.900 0.755 0.407
Sc 0.015 0.544 0.927
Sc 0.495 0.018 0.421
Ga 0.250 0.790 0.681
Ga 0.776 0.294 0.190
Fe 0.726 0.239 0.350
Fe 0.998 0.488 0.112
Co 0.253 0.773 0.864
Co 0.489 0.994 0.615
H 0.542 0.850 0.656
H 0.413 0.735 0.795
H 0.311 0.637 0.915
H 0.344 0.869 0.522
H 0.409 0.916 0.938
H 0.759 0.582 0.891
H 0.253 0.586 0.611
H 0.031 0.807 0.644
H 0.091 0.624 0.792
H 0.024 0.312 0.833
H 0.656 0.969 0.545
H 0.209 0.920 0.824
H 0.459 0.155 0.579
H 0.339 0.039 0.691
H 0.634 0.123 0.702
H 0.107 0.819 0.946
H 0.001 0.293 0.114
H 0.559 0.079 0.282
H 0.788 0.108 0.409
H 0.851 0.394 0.013
H 0.891 0.185 0.275
H 0.232 0.042 0.383
H 0.621 0.164 0.093
H 0.172 0.530 0.197
H 0.589 0.288 0.440
H 0.491 0.775 0.328
H 0.171 0.473 0.041
H 0.654 0.386 0.307
H 0.994 0.669 0.089
H 0.822 0.523 0.179
H 0.118 0.630 0.211
H 0.887 0.393 0.426
Cs has 8 to 11 H at 2.80–3.46 Å; Sc has 8 H at 1.94–2.19 Å; Ga has 4 or 5 H at 1.63–1.95 Å; Fe has 6 or 7 H at 1.55–1.61 Å; Co has 6 H at 1.50–1.55 Å; Ga–Fe contacts of 2.31 Å.

The relaxation of Cs4ScGaFeCoH16 on the coarser k-mesh, printed by the script:
step   energy/eV  volume/Å³  force/(eV/Å)  pressure/GPa  cycles
   1  -440.54901    695.653         0.267        -0.238      22
   2  -440.54524    709.651        0.2708        -0.623      15
   3  -440.58104    700.327        0.0682        -0.077      15
   4  -440.58223    701.597        0.0326        -0.167      16

VASP's OSZICAR for Cs4ScGaFeCoH16, on the final 4×3×2 k-mesh:
       N       E                     dE             d eps       ncg     rms          rms(c)
DAV:   1    -0.448880233399E+03   -0.44888E+03   -0.24989E+01  7980   0.926E+01    0.254E+01
DAV:   2    -0.473791801031E+03   -0.24912E+02   -0.14280E+02  7455   0.275E+02    0.668E+01
DAV:   3    -0.440815590365E+03    0.32976E+02   -0.13649E+02  7995   0.115E+02    0.960E+00
DAV:   4    -0.441419675901E+03   -0.60409E+00   -0.14503E+01  9000   0.400E+01    0.674E+00
DAV:   5    -0.440992676340E+03    0.42700E+00   -0.73998E-01  9045   0.114E+01    0.533E+00
DAV:   6    -0.440942161267E+03    0.50515E-01   -0.13568E-01  9195   0.242E+00    0.508E+00
DAV:   7    -0.440938338388E+03    0.38229E-02   -0.21019E-02  9240   0.787E-01    0.522E+00
DAV:   8    -0.440815366516E+03    0.12297E+00   -0.49051E-02  8850   0.611E+00    0.495E+00
DAV:   9    -0.440669018381E+03    0.14635E+00   -0.25510E-01  8895   0.126E+01    0.523E+00
DAV:  10    -0.440566592520E+03    0.10243E+00   -0.26388E-01  8820   0.867E+00    0.805E+00
DAV:  11    -0.440571015968E+03   -0.44234E-02   -0.11229E-01  8970   0.336E+00    0.998E+00
DAV:  12    -0.440540564950E+03    0.30451E-01   -0.56513E-02  9090   0.631E-01    0.977E+00
DAV:  13    -0.440538695737E+03    0.18692E-02   -0.85085E-03  9240   0.428E-01    0.978E+00
DAV:  14    -0.440538840214E+03   -0.14448E-03   -0.18393E-03  8580   0.161E-01    0.966E+00
DAV:  15    -0.440572101602E+03   -0.33261E-01   -0.27695E-02  8820   0.659E-01    0.841E+00
DAV:  16    -0.440568595443E+03    0.35062E-02   -0.93466E-02  9030   0.278E+00    0.833E-01
DAV:  17    -0.440622277745E+03   -0.53682E-01   -0.14135E-01  9030   0.323E+00    0.118E+01
DAV:  18    -0.440620041769E+03    0.22360E-02   -0.29653E-02  8625   0.918E-01    0.117E+01
DAV:  19    -0.440623179055E+03   -0.31373E-02   -0.39638E-03  9240   0.414E-01    0.118E+01
DAV:  20    -0.440588014795E+03    0.35164E-01   -0.14490E-02  8925   0.137E+00    0.809E+00
DAV:  21    -0.440567159683E+03    0.20855E-01   -0.53010E-02  9180   0.159E+00    0.251E+00
DAV:  22    -0.440567725241E+03   -0.56556E-03   -0.10936E-02  9240   0.627E-01    0.117E+00
DAV:  23    -0.440568644481E+03   -0.91924E-03   -0.37212E-03  9240   0.342E-01    0.515E-01
DAV:  24    -0.440569763071E+03   -0.11186E-02   -0.22417E-03  9060   0.434E-01    0.203E+00
DAV:  25    -0.440569525638E+03    0.23743E-03   -0.15279E-03  9240   0.324E-01    0.306E+00
DAV:  26    -0.440568914586E+03    0.61105E-03   -0.15141E-03  9045   0.260E-01    0.398E+00
DAV:  27    -0.440568622314E+03    0.29227E-03   -0.60589E-04  8940   0.159E-01    0.407E+00
DAV:  28    -0.440568364146E+03    0.25817E-03   -0.37880E-04  7665   0.698E-02    0.425E+00
DAV:  29    -0.440568398141E+03   -0.33995E-04   -0.16679E-04  7545   0.593E-02    0.420E+00
DAV:  30    -0.440568506012E+03   -0.10787E-03   -0.45461E-05  5415   0.353E-02    0.407E+00
DAV:  31    -0.440568754131E+03   -0.24812E-03   -0.22115E-05  5280   0.492E-02    0.377E+00
DAV:  32    -0.440569103061E+03   -0.34893E-03   -0.19485E-04  6690   0.658E-02    0.333E+00
DAV:  33    -0.440569353874E+03   -0.25081E-03   -0.31028E-04  7845   0.750E-02    0.299E+00
DAV:  34    -0.440569615697E+03   -0.26182E-03   -0.64371E-04  7935   0.718E-02    0.247E+00
DAV:  35    -0.440569633023E+03   -0.17326E-04   -0.10127E-03  7980   0.929E-02    0.188E+00
DAV:  36    -0.440568850771E+03    0.78225E-03   -0.14257E-03  9015   0.202E-01    0.775E-01
DAV:  37    -0.440568433868E+03    0.41690E-03   -0.78432E-04  9075   0.147E-01    0.317E-01
DAV:  38    -0.440568232106E+03    0.20176E-03   -0.37697E-04  7875   0.856E-02    0.140E-01
DAV:  39    -0.440568093569E+03    0.13854E-03   -0.24016E-04  8340   0.949E-02    0.642E-02
DAV:  40    -0.440568165731E+03   -0.72162E-04   -0.10790E-04  7155   0.498E-02    0.873E-02
DAV:  41    -0.440568216875E+03   -0.51144E-04   -0.58303E-05  6585   0.377E-02    0.168E-01
DAV:  42    -0.440568240538E+03   -0.23663E-04   -0.32066E-05  6180   0.304E-02    0.203E-01
DAV:  43    -0.440568191426E+03    0.49112E-04   -0.17318E-05  5640   0.280E-02    0.147E-01
DAV:  44    -0.440568143230E+03    0.48196E-04   -0.87777E-06  5325   0.310E-02    0.797E-02
DAV:  45    -0.440568133187E+03    0.10043E-04   -0.32912E-06  4815   0.245E-02
   1 F= -.44056813E+03 E0= -.44056813E+03  d E =-.600532E-50

ScH3, as DFT relaxed it:
P63cm; a 5.774, b 5.774, c 6.095, α 90.0, β 90.0, γ 120.0
Sc 6c 0.670 0.670 0.750
H 6c 0.301 0.301 0.589
H 6c 0.357 0.357 0.910
H 2a 0.000 0.000 0.812
H 4b 0.333 0.667 0.710
Sc has 10 H at 1.94–2.21 Å.

The relaxation of ScH3 on the coarser k-mesh, printed by the script:
step   energy/eV  volume/Å³  force/(eV/Å)  pressure/GPa  cycles
   1  -157.82268    179.001        0.0853        -1.575       7
   2    -157.863    176.117        0.0595         0.086       9
   3  -157.87503    176.002        0.0086         0.092       9

VASP's OSZICAR for ScH3, on the final 5×5×4 k-mesh:
       N       E                     dE             d eps       ncg     rms          rms(c)
DAV:   1    -0.157973793764E+03   -0.15797E+03   -0.24612E+00  3645   0.126E+01    0.169E+00
DAV:   2    -0.157911984152E+03    0.61810E-01   -0.12638E-01  4095   0.431E+00    0.687E-01
DAV:   3    -0.157908602629E+03    0.33815E-02   -0.48903E-02  4005   0.156E+00    0.257E-01
DAV:   4    -0.157908897584E+03   -0.29495E-03   -0.45490E-03  4050   0.838E-01    0.157E-01
DAV:   5    -0.157908851348E+03    0.46235E-04   -0.64961E-04  4050   0.252E-01    0.225E-02
DAV:   6    -0.157908854359E+03   -0.30103E-05   -0.21994E-04  4245   0.977E-02    0.228E-02
DAV:   7    -0.157908843074E+03    0.11285E-04   -0.13807E-05  3135   0.485E-02    0.275E-03
DAV:   8    -0.157908843696E+03   -0.62219E-06   -0.40897E-06  1890   0.251E-02
   1 F= -.15790884E+03 E0= -.15790801E+03  d E =-.166208E-02

Fe, as DFT relaxed it:
Im-3m; a 2.850, b 2.850, c 2.850, α 90.0, β 90.0, γ 90.0
Fe 2a 0.000 0.000 0.000
Fe has 14 neighbours at 2.47–2.85 Å.

The relaxation of Fe on the coarser k-mesh, printed by the script:
step  energy/eV  volume/Å³  force/(eV/Å)  pressure/GPa  cycles
   1  -15.24752     11.713             0        -2.654      21
   2  -15.24825     11.472             0         1.864      14
   3  -15.24872      11.57             0        -0.065      14

VASP's OSZICAR for Fe, on the final 16×16×16 k-mesh:
       N       E                     dE             d eps       ncg     rms          rms(c)
DAV:   1     0.144323392942E+03    0.14432E+03   -0.79723E+03 22352   0.222E+03
DAV:   2    -0.118840465210E+02   -0.15621E+03   -0.14311E+03 22968   0.595E+02
DAV:   3    -0.208002122554E+02   -0.89162E+01   -0.88902E+01 20288   0.113E+02
DAV:   4    -0.209552718504E+02   -0.15506E+00   -0.15501E+00 19008   0.930E+00
DAV:   5    -0.209630092885E+02   -0.77374E-02   -0.77373E-02 19888   0.235E+00
DAV:   6    -0.209631622631E+02   -0.15297E-03   -0.15297E-03 18872   0.259E-01    0.288E+01
DAV:   7    -0.147442869435E+02    0.62189E+01   -0.32372E+00 18944   0.118E+02    0.125E+01
DAV:   8    -0.151759091655E+02   -0.43162E+00   -0.20239E-01 24488   0.134E+01    0.791E+00
DAV:   9    -0.152080497944E+02   -0.32141E-01   -0.10548E-01 24608   0.112E+01    0.296E+00
DAV:  10    -0.152419039275E+02   -0.33854E-01   -0.97795E-02 20328   0.167E+01    0.138E+00
DAV:  11    -0.152426941323E+02   -0.79020E-03   -0.37358E-03 25024   0.297E+00    0.533E-01
DAV:  12    -0.152450010321E+02   -0.23069E-02   -0.12304E-03 22384   0.134E+00    0.187E-01
DAV:  13    -0.152451113603E+02   -0.11033E-03   -0.36940E-04 22168   0.307E-01    0.382E-01
DAV:  14    -0.152447857795E+02    0.32558E-03   -0.27021E-04 25200   0.788E-01    0.372E-02
DAV:  15    -0.152447701440E+02    0.15635E-04   -0.20727E-05 23312   0.190E-01    0.192E-02
DAV:  16    -0.152447765406E+02   -0.63966E-05   -0.52647E-06 23280   0.901E-02    0.559E-03
DAV:  17    -0.152447785791E+02   -0.20385E-05   -0.10789E-07 11960   0.125E-02    0.924E-03
DAV:  18    -0.152447809954E+02   -0.24163E-05   -0.19592E-07 15136   0.133E-02    0.198E-03
DAV:  19    -0.152447806320E+02    0.36343E-06   -0.86232E-08 10152   0.497E-03    0.966E-04
DAV:  20    -0.152447806571E+02   -0.25106E-07   -0.32415E-08  9232   0.444E-03
   1 F= -.15244781E+02 E0= -.15242824E+02  d E =-.391308E-02  mag=     2.6040

H, as DFT relaxed it:
I4/mmm; a 3.337, b 3.337, c 4.481, α 90.0, β 90.0, γ 90.0
H 4e 0.000 0.000 0.917
H–H contacts of 0.74 Å.

The relaxation of H on the coarser k-mesh, printed by the script:
step  energy/eV  volume/Å³  force/(eV/Å)  pressure/GPa  cycles
   1   -6.82535      23.56        0.0418        -0.071       6
   2   -6.82517     23.091        0.0496        -0.036       6
   3   -6.82555     24.623        0.0082        -0.163       8
   4   -6.82559     25.058        0.0033        -0.183      10
   5   -6.82563     25.383        0.0002        -0.197       8
   6   -6.82574     25.602        0.0082        -0.185       7
   7   -6.82579     25.501             0          -0.2       7
   8   -6.82585     25.142        0.0129        -0.216       7
   9   -6.82586     24.956        0.0004         -0.19       6

VASP's OSZICAR for H, on the final 12×12×14 k-mesh:
       N       E                     dE             d eps       ncg     rms          rms(c)
DAV:   1    -0.682567062183E+01   -0.68257E+01   -0.37428E-02 14716   0.824E-01    0.790E-02
DAV:   2    -0.682577607985E+01   -0.10546E-03   -0.33707E-04 18918   0.681E-02    0.543E-02
DAV:   3    -0.682588350008E+01   -0.10742E-03   -0.19390E-04 15118   0.629E-02    0.107E-02
DAV:   4    -0.682587500571E+01    0.84944E-05   -0.16418E-05 15070   0.179E-02    0.649E-03
DAV:   5    -0.682587942210E+01   -0.44164E-05   -0.47685E-06 16522   0.105E-02    0.102E-03
DAV:   6    -0.682587900445E+01    0.41765E-06   -0.10377E-07 16858   0.145E-03
   1 F= -.68258790E+01 E0= -.68258790E+01  d E =-.757500E-16

The lowest states of the two searches for Cs8ScGaFeCoH20, in the potential:
group  atoms  Å³/atom  meV/atom
P1        64    18.46       0.0
P1        64    18.71       3.2
P1        64    18.82       3.2
P1        64    18.65       3.5
P1        64    18.64       4.4
P1        64    18.68       4.5
P1        32    19.82       8.6
P1        64    18.60      11.8
P1        32    20.73      12.8
P1        64    18.86      13.4
P1        32    20.83      13.6
P1        32    18.21      16.4

The lowest of them:
P1; a 9.026, b 12.780, c 12.840, α 104.9, β 110.1, γ 110.2
Cs 0.942 0.554 0.684
Cs 0.604 0.453 0.818
Cs 0.557 0.454 0.324
Cs 0.907 0.555 0.178
Cs 0.963 0.109 0.071
Cs 0.946 0.306 0.889
Cs 0.480 0.880 0.879
Cs 0.462 0.647 0.043
Cs 0.409 0.077 0.179
Cs 0.042 0.914 0.287
Cs 0.052 0.909 0.812
Cs 0.399 0.060 0.678
Cs 0.509 0.640 0.630
Cs 0.506 0.866 0.426
Cs 0.950 0.334 0.364
Cs 0.056 0.180 0.629
Sc 0.400 0.285 0.989
Sc 0.408 0.267 0.489
Ga 0.058 0.733 0.010
Ga 0.919 0.769 0.482
Fe 0.640 0.216 0.024
Fe 0.817 0.775 0.959
Co 0.657 0.202 0.525
Co 0.151 0.714 0.519
H 0.619 0.300 0.134
H 0.836 0.697 0.849
H 0.423 0.121 0.951
H 0.858 0.308 0.098
H 0.317 0.368 0.878
H 0.288 0.269 0.095
H 0.020 0.584 0.962
H 0.820 0.696 0.037
H 0.780 0.852 0.879
H 0.017 0.887 0.038
H 0.667 0.134 0.919
H 0.769 0.853 0.051
H 0.143 0.156 0.860
H 0.530 0.465 0.101
H 0.610 0.300 0.948
H 0.672 0.133 0.099
H 0.718 0.955 0.736
H 0.603 0.683 0.879
H 0.208 0.784 0.160
H 0.209 0.783 0.960
H 0.131 0.789 0.625
H 0.451 0.105 0.447
H 0.955 0.609 0.443
H 0.353 0.807 0.595
H 0.761 0.005 0.719
H 0.781 0.717 0.537
H 0.626 0.276 0.628
H 0.697 0.128 0.600
H 0.259 0.223 0.316
H 0.625 0.279 0.450
H 0.196 0.641 0.430
H 0.295 0.355 0.562
H 0.774 0.722 0.337
H 0.980 0.916 0.540
H 0.135 0.791 0.444
H 0.181 0.638 0.591
H 0.567 0.443 0.551
H 0.231 0.139 0.500
H 0.856 0.299 0.598
H 0.700 0.130 0.433
Cs has 6 to 11 H at 2.73–3.68 Å; Sc has 7 H at 1.93–2.20 Å; Ga has 3 H at 1.64–1.71 Å; Fe has 6 H at 1.60–1.65 Å; Co has 6 H at 1.53–1.58 Å; H–H contacts of 0.75 Å; Ga–Fe contacts of 2.34 Å.

The lowest states of the two searches for Cs7ScGaFeCoH19, in the potential:
group  atoms  Å³/atom  meV/atom
P1        60    17.91       0.0
P1        60    17.96       0.5
P1        60    18.27       1.2
P1        60    17.76      14.0
P1        60    18.37      15.6
P1        60    18.21      17.6
P1        60    17.93      18.1
P1        60    17.68      19.5
P1        60    17.94      21.1
P1        60    17.84      21.2
P1        60    17.97      21.5
P1        60    17.96      25.2

The lowest of them:
P1; a 8.114, b 11.462, c 11.646, α 93.3, β 96.3, γ 90.5
Cs 0.932 0.704 0.239
Cs 0.149 0.800 0.596
Cs 0.405 0.098 0.811
Cs 0.716 0.410 0.328
Cs 0.410 0.189 0.476
Cs 0.528 0.411 0.000
Cs 0.522 0.749 0.856
Cs 0.523 0.855 0.340
Cs 0.900 0.079 0.387
Cs 0.017 0.600 0.902
Cs 0.084 0.292 0.164
Cs 0.943 0.261 0.696
Cs 0.657 0.639 0.564
Cs 0.226 0.951 0.104
Sc 0.905 0.960 0.861
Sc 0.165 0.488 0.485
Ga 0.624 0.108 0.128
Ga 0.557 0.411 0.712
Fe 0.746 0.944 0.645
Fe 0.325 0.553 0.311
Co 0.767 0.951 0.050
Co 0.283 0.472 0.696
H 0.689 0.043 0.563
H 0.285 0.656 0.226
H 0.212 0.968 0.377
H 0.799 0.877 0.530
H 0.553 0.100 0.259
H 0.175 0.311 0.917
H 0.144 0.252 0.930
H 0.616 0.293 0.781
H 0.551 0.904 0.624
H 0.727 0.233 0.157
H 0.961 0.583 0.463
H 0.115 0.861 0.859
H 0.866 0.843 0.992
H 0.092 0.504 0.660
H 0.622 0.875 0.082
H 0.316 0.556 0.804
H 0.066 0.089 0.877
H 0.055 0.329 0.432
H 0.902 0.043 0.027
H 0.265 0.371 0.600
H 0.335 0.568 0.615
H 0.673 0.972 0.929
H 0.375 0.470 0.207
H 0.645 0.380 0.590
H 0.252 0.384 0.784
H 0.573 0.682 0.101
H 0.721 0.036 0.750
H 0.374 0.449 0.399
H 0.137 0.504 0.307
H 0.935 0.990 0.675
H 0.853 0.940 0.175
H 0.705 0.503 0.779
H 0.798 0.840 0.733
H 0.281 0.638 0.420
H 0.861 0.485 0.095
H 0.446 0.159 0.061
H 0.509 0.604 0.318
H 0.517 0.648 0.135
Cs has 6 to 12 H at 2.75–3.55 Å; Sc has 8 H at 1.94–2.25 Å; Ga has 3 H at 1.65–1.70 Å; Fe has 6 H at 1.57–1.64 Å; Co has 5 H at 1.53–1.63 Å; H–H contacts of 0.75 Å; Ga–Co contacts of 2.33–2.35 Å.

The lowest states of the two searches for Cs6ScGaFeCoH18, in the potential:
group  atoms  Å³/atom  meV/atom
Pm        28    17.05       0.0
Pm        28    17.01       0.5
R3m       28    16.98       3.9
Pm        56    16.59       4.1
Pc        56    16.56       4.2
P1        56    16.59       4.2
Cm        28    16.56       4.2
Cm        28    16.56       4.2
P1        56    16.59       4.3
Cm        28    16.98       5.0
P3m1      28    18.03       7.5
Pm        56    18.03       8.0

The lowest of them:
Pm; a 7.870, b 6.276, c 10.091, α 90.0, β 106.7, γ 90.0
Cs 1a 0.742 0.000 0.502
Cs 1b 0.239 0.500 0.979
Cs 1b 0.150 0.500 0.544
Cs 1a 0.640 0.000 0.033
Cs 1a 0.189 0.000 0.267
Cs 1b 0.688 0.500 0.767
Sc 1b 0.652 0.500 0.286
Ga 1a 0.162 0.000 0.780
Fe 1b 0.894 0.500 0.163
Co 1a 0.388 0.000 0.668
H 2c 0.864 0.684 0.271
H 2c 0.375 0.814 0.767
H 1b 0.742 0.500 0.486
H 1b 0.679 0.500 0.086
H 1a 0.189 0.000 0.581
H 1a 0.230 0.000 0.950
H 1a 0.589 0.000 0.736
H 2c 0.496 0.258 0.239
H 2c 0.025 0.795 0.745
H 2c 0.931 0.666 0.059
H 1b 0.101 0.500 0.229
H 2c 0.420 0.832 0.567
Cs has 12 H at 2.91–3.40 Å; Sc has 6 H at 1.93–2.09 Å; Ga has 3 H at 1.64–1.65 Å; Fe has 6 H at 1.57–1.65 Å; Co has 6 H at 1.53–1.56 Å.

The lowest states of the two searches for Cs5ScGaFeCoH17, in the potential:
group  atoms  Å³/atom  meV/atom
P1        52    16.23       0.0
P1        52    16.27       0.7
P1        52    16.48       1.8
P1        52    16.44       1.9
P1        52    16.25       2.0
P1        52    16.27       2.1
P1        52    15.32      19.5
P1        52    15.53      20.4
P1        52    15.51      22.3
P1        52    15.35      24.0
P1        52    15.91      25.8
P1        52    16.95      26.0

The lowest of them:
P1; a 6.278, b 12.233, c 12.328, α 63.1, β 88.8, γ 88.2
Cs 0.961 0.461 0.156
Cs 0.983 0.146 0.134
Cs 0.460 0.899 0.123
Cs 0.471 0.304 0.883
Cs 0.469 0.606 0.970
Cs 0.434 0.029 0.726
Cs 0.474 0.710 0.575
Cs 0.982 0.356 0.609
Cs 0.972 0.692 0.298
Cs 0.971 0.054 0.498
Sc 0.956 0.837 0.928
Sc 0.440 0.328 0.379
Ga 0.971 0.530 0.791
Ga 0.478 0.048 0.343
Fe 0.474 0.266 0.211
Fe 0.961 0.738 0.776
Co 0.479 0.512 0.417
Co 0.882 0.056 0.897
H 0.480 0.648 0.324
H 0.755 0.155 0.792
H 0.747 0.094 0.977
H 0.251 0.222 0.506
H 0.970 0.671 0.917
H 0.770 0.493 0.733
H 0.778 0.654 0.784
H 0.451 0.401 0.197
H 0.645 0.321 0.106
H 0.990 0.425 0.929
H 0.124 0.835 0.776
H 0.310 0.314 0.105
H 0.203 0.764 0.032
H 0.162 0.662 0.781
H 0.773 0.731 0.065
H 0.044 0.156 0.881
H 0.317 0.549 0.488
H 0.167 0.504 0.716
H 0.486 0.374 0.523
H 0.650 0.544 0.481
H 0.006 0.955 0.011
H 0.661 0.241 0.312
H 0.275 0.965 0.340
H 0.272 0.233 0.301
H 0.775 0.823 0.790
H 0.021 0.788 0.638
H 0.476 0.012 0.490
H 0.496 0.156 0.177
H 0.877 0.803 0.643
H 0.655 0.470 0.346
H 0.685 0.959 0.342
H 0.007 0.021 0.804
H 0.283 0.487 0.348
H 0.713 0.959 0.914
Cs has 7 to 11 H at 2.72–3.55 Å; Sc has 7 or 8 H at 1.93–2.15 Å; Ga has 4 H at 1.61–1.89 Å; Fe has 6 or 7 H at 1.54–1.65 Å; Co has 6 H at 1.52–1.62 Å.

The lowest states of the two searches for Cs4ScGaFeCoH16, in the potential:
group  atoms  Å³/atom  meV/atom
P1        48    14.49       0.0
P1        48    14.49       0.6
P1        48    15.56       0.8
P1        48    14.51       1.0
P1        48    14.51       1.4
P1        48    14.43       1.7
P1        48    14.49       2.2
P1        48    14.46       3.0
P1        48    15.59       4.8
P1        48    15.57       5.0
P1        48    15.56       5.9
P1        48    14.48       9.0

The lowest of them:
P1; a 7.055, b 7.945, c 13.241, α 106.5, β 91.7, γ 101.1
Cs 0.050 0.214 0.604
Cs 0.676 0.524 0.656
Cs 0.813 0.986 0.867
Cs 0.435 0.283 0.901
Cs 0.595 0.762 0.109
Cs 0.217 0.049 0.158
Cs 0.292 0.466 0.394
Cs 0.899 0.753 0.407
Sc 0.015 0.545 0.927
Sc 0.495 0.018 0.421
Ga 0.250 0.788 0.681
Ga 0.775 0.294 0.189
Fe 0.726 0.239 0.351
Fe 0.997 0.488 0.112
Co 0.254 0.775 0.866
Co 0.489 0.994 0.614
H 0.543 0.848 0.656
H 0.415 0.738 0.796
H 0.312 0.637 0.917
H 0.343 0.867 0.520
H 0.411 0.920 0.940
H 0.758 0.581 0.890
H 0.259 0.584 0.612
H 0.030 0.803 0.644
H 0.091 0.625 0.792
H 0.024 0.312 0.831
H 0.657 0.969 0.544
H 0.210 0.924 0.825
H 0.457 0.156 0.579
H 0.338 0.037 0.691
H 0.635 0.123 0.703
H 0.105 0.820 0.948
H 0.002 0.293 0.116
H 0.557 0.079 0.282
H 0.789 0.104 0.408
H 0.849 0.394 0.012
H 0.888 0.182 0.271
H 0.231 0.039 0.382
H 0.618 0.163 0.093
H 0.174 0.536 0.198
H 0.588 0.289 0.441
H 0.493 0.773 0.328
H 0.171 0.470 0.039
H 0.653 0.387 0.307
H 0.994 0.672 0.088
H 0.820 0.524 0.179
H 0.120 0.630 0.213
H 0.889 0.394 0.428
Cs has 8 to 11 H at 2.79–3.45 Å; Sc has 8 H at 1.94–2.19 Å; Ga has 3 or 5 H at 1.62–1.92 Å; Fe has 6 or 7 H at 1.56–1.62 Å; Co has 6 H at 1.51–1.56 Å; Ga–Fe contacts of 2.32 Å.

The lowest states of the two searches for Cs6ScGaFeCo2H21, in the potential:
group  atoms  Å³/atom  meV/atom
P1        64    16.06       0.0
P1        64    15.87       3.5
P1        64    16.20       4.5
P1        64    16.16       5.7
P1        64    16.36       5.7
P1        64    16.31       5.9
P1        64    16.34       5.9
P1        64    15.98       7.1
P1        64    15.95       7.3
P1        64    16.27       7.5
P1        64    15.92       9.3
P1        64    15.91       9.8

The lowest of them:
P1; a 9.243, b 11.110, c 11.343, α 117.9, β 91.8, γ 91.4
Cs 0.496 0.739 0.034
Cs 0.324 0.933 0.593
Cs 0.256 0.322 0.266
Cs 0.978 0.649 0.973
Cs 0.877 0.024 0.651
Cs 0.815 0.337 0.341
Cs 0.230 0.328 0.923
Cs 0.064 0.985 0.308
Cs 0.241 0.604 0.618
Cs 0.739 0.369 0.009
Cs 0.602 0.062 0.381
Cs 0.786 0.676 0.651
Sc 0.528 0.634 0.332
Sc 0.537 0.397 0.708
Ga 0.190 0.962 0.975
Ga 0.942 0.044 0.013
Fe 0.026 0.667 0.365
Fe 0.808 0.351 0.673
Co 0.052 0.310 0.628
Co 0.776 0.719 0.293
Co 0.270 0.660 0.253
Co 0.297 0.255 0.573
H 0.210 0.800 0.896
H 0.274 0.029 0.895
H 0.689 0.253 0.693
H 0.693 0.373 0.576
H 0.743 0.479 0.797
H 0.317 0.121 0.446
H 0.412 0.326 0.525
H 0.416 0.213 0.646
H 0.379 0.552 0.164
H 0.305 0.626 0.370
H 0.396 0.774 0.305
H 0.657 0.631 0.185
H 0.028 0.525 0.391
H 0.661 0.814 0.389
H 0.958 0.208 0.064
H 0.853 0.035 0.130
H 0.826 0.987 0.888
H 0.498 0.436 0.891
H 0.537 0.104 0.842
H 0.529 0.091 0.088
H 0.514 0.587 0.746
H 0.543 0.144 0.803
H 0.610 0.086 0.084
H 0.521 0.703 0.525
H 0.232 0.692 0.138
H 0.547 0.437 0.274
H 0.538 0.890 0.841
H 0.520 0.817 0.796
H 0.762 0.627 0.363
H 0.895 0.628 0.209
H 0.791 0.807 0.221
H 0.899 0.810 0.390
H 0.050 0.775 0.543
H 0.142 0.554 0.201
H 0.167 0.770 0.339
H 0.169 0.289 0.498
H 0.172 0.181 0.612
H 0.270 0.391 0.702
H 0.880 0.222 0.543
H 0.940 0.331 0.767
H 0.938 0.447 0.652
H 0.287 0.010 0.112
Cs has 7 to 11 H at 2.68–3.44 Å; Sc has 7 or 8 H at 1.95–2.19 Å; Ga has 3 H at 1.61–1.63 Å; Fe has 6 H at 1.61–2.04 Å; Co has 5 or 6 H at 1.53–1.83 Å; H–H contacts of 0.75 Å; Fe–Co contacts of 2.33 Å; Co–Co contacts of 2.39 Å.
